# Local structure and the atoms' vibrations: Ce2CuSi3S9F, polymorph S76

The nominal charges in Ce2CuSi3S9F are Ce +3, Cu +1, Si +4, S -2 and F -1.

Local structure and the atoms' vibrations of polymorph S76: near contacts, from the learned potential's harmonic phonons
| Pair | Contacts in the primitive cell | Mean length (Å) | Static variance (Å²) | Thermal σ² at 20 K (Å²) | At 300 K | Range of lengths (Å) | Range of σ² at 300 K |
| --- | --- | --- | --- | --- | --- | --- | --- |
| Si–F | 1 | 1.587 | 0.0000 | 0.0017 | 0.0018 | 1.587 to 1.587 | 0.0018 to 0.0018 |
| Cu–F from 2.70 Å | 1 | 2.697 | 0.0000 | 0.0073 | 0.0273 | 2.697 to 2.697 | 0.0273 to 0.0273 |
| Cu–F from 3.24 Å | 1 | 3.244 | 0.0000 | 0.0085 | 0.0343 | 3.244 to 3.244 | 0.0343 to 0.0343 |
| Si–S | 11 | 2.110 | 0.0012 | 0.0021 | 0.0026 | 2.070 to 2.194 | 0.0023 to 0.0035 |
| Ce–Si from 3.47 Å | 3 | 3.598 | 0.0099 | 0.0030 | 0.0092 | 3.467 to 3.708 | 0.0077 to 0.0116 |
| Ce–Si from 4.00 Å | 4 | 4.029 | 0.0010 | 0.0038 | 0.0173 | 3.997 to 4.072 | 0.0139 to 0.0208 |
| Cu–S | 3 | 2.256 | 0.0007 | 0.0029 | 0.0060 | 2.236 to 2.293 | 0.0052 to 0.0067 |
| Ce–S from 2.80 Å | 16 | 3.035 | 0.0183 | 0.0038 | 0.0137 | 2.800 to 3.342 | 0.0052 to 0.0259 |
| Ce–S from 3.65 Å | 2 | 3.651 | 0.0000 | 0.0079 | 0.0522 | 3.650 to 3.651 | 0.0466 to 0.0577 |

The atoms' vibrations in S76, where β is the reduced partition function ratio for a nominal isotope one unit heavier than the element's mean mass
| Element | Kinetic energy at 300 K (meV) | Mean force constant (N/m) | 1000 ln β per mass unit at 300 K | At 600 K |
| --- | --- | --- | --- | --- |
| F | 49.97 | 204 | 21.65 | 6.18 |
| Si | 53.54 | 372 | 19.63 | 5.36 |
| S | 44.92 | 167 | 7.18 | 1.89 |
| Cu | 40.28 | 78 | 0.90 | 0.23 |
| Ce | 39.64 | 97 | 0.24 | 0.06 |

Limits and warnings
The motion is harmonic, so the peaks are symmetric. These values have no error bar of their own.
The potential has no spins, so magnetic order, its heat capacity and its coupling to the lattice are left out.
For Cu in S76 41% of the rms force isn't harmonic at 300 K, so that element's motion is rough from there.
No separate long-range electric term is added to the phonons, so the splitting of longitudinal from transverse optical modes is missing at Γ and rough near it.
A shell ends at the widest gap in its distances that begins within 1.35 times the shortest. For loose contacts a small change of structure can move that end far, so their counts and means can't be compared between polymorphs. The Cu–F contacts stop at 3.244 Å, and the next is at 5.880 Å.

Wall time and hardware
The phonons, the pair distributions and the neutron spectra together, in the learned potential, for S76 (16 atoms in the cell): 26 s on one H100 and 20 CPU cores, both shared with up to five other calculations.
